# A shear to the peak of the stress for S4: Sn2B2OF8

Its self-consistent runs. A gap that is reported also takes in k-points off these meshes
| Program | Functional | Cutoff (eV) | Cell | Å³/atom | k-points | Energy (eV) | Band edges on its mesh (eV) | Pressure (GPa) | Largest force (eV/Å) |
| --- | --- | --- | --- | --- | --- | --- | --- | --- | --- |
| Our DFT code | r2scan+rvv10 | 500 | Sn4B4O2F16 | 12.649 | 26 | −38878.84031 | 3.8537 8.5651 | −0.035 | 0.0018 |
| Our DFT code | r2scan+rvv10 | 500 | Sn4B4O2F16 | 12.775 | 26 | −38878.83619 | 3.7231 8.4479 | −0.215 | 0.0019 |
| Our DFT code | r2scan+rvv10 | 500 | Sn4B4O2F16 | 12.775 | 26 | −38878.83179 | 3.7055 8.4226 | −0.386 | 0.0023 |
| Our DFT code | r2scan+rvv10 | 500 | Sn4B4O2F16 | 12.775 | 26 | −38878.83602 | 3.7111 8.4523 | −0.265 | 0.0020 |
| Our DFT code | r2scan+rvv10 | 500 | Sn4B4O2F16 | 12.649 | 26 | −38878.83837 | 3.8511 8.5724 | −0.001 | 0.0019 |
| Our DFT code | r2scan+rvv10 | 500 | Sn4B4O2F16 | 12.649 | 26 | −38878.83780 | 3.8581 8.5492 | −0.073 | 0.0016 |
| Our DFT code | r2scan+rvv10 | 500 | Sn4B4O2F16 | 12.621 | 26 | −38878.84058 | 3.8853 8.5897 | 0.003 | 0.0018 |
| Our DFT code | r2scan+rvv10 | 500 | Sn4B4O2F16 | 12.622 | 26 | −38878.84058 | 3.8844 8.5884 | 0.000 | 0.0015 |
| Our DFT code | r2scan+rvv10 | 500 | Sn4B4O2F16 | 12.541 | 26 | −38878.80572 | 3.9896 8.6371 | 0.121 | 0.0020 |
| Our DFT code | r2scan+rvv10 | 500 | Sn4B4O2F16 | 12.603 | 26 | −38878.80688 | 3.9094 8.5757 | −0.029 | 0.0009 |
| Our DFT code | r2scan+rvv10 | 500 | Sn4B4O2F16 | 12.594 | 26 | −38878.80692 | 3.9208 8.5867 | 0.000 | 0.0005 |
| Our DFT code | r2scan+rvv10 | 500 | Sn4B4O2F16 | 12.556 | 26 | −38878.71807 | 3.9897 8.6325 | 0.375 | 0.0011 |
| Our DFT code | r2scan+rvv10 | 500 | Sn4B4O2F16 | 12.813 | 26 | −38878.73237 | 3.7145 8.4052 | 0.007 | 0.0007 |
| Our DFT code | r2scan+rvv10 | 500 | Sn4B4O2F16 | 12.826 | 26 | −38878.73285 | 3.7008 8.3998 | 0.000 | 0.0017 |
| Our DFT code | r2scan+rvv10 | 500 | Sn4B4O2F16 | 12.832 | 26 | −38878.73280 | 3.6924 8.4000 | −0.001 | 0.0014 |
| Our DFT code | r2scan+rvv10 | 500 | Sn4B4O2F16 | 13.072 | 26 | −38878.60642 | 3.4745 8.2023 | 0.018 | 0.0022 |
| Our DFT code | r2scan+rvv10 | 500 | Sn4B4O2F16 | 13.076 | 26 | −38878.60904 | 3.4489 8.2193 | 0.018 | 0.0019 |
| Our DFT code | r2scan+rvv10 | 500 | Sn4B4O2F16 | 13.088 | 26 | −38878.60852 | 3.4286 8.2148 | 0.002 | 0.0012 |
| Our DFT code | r2scan+rvv10 | 500 | Sn4B4O2F16 | 13.338 | 26 | −38878.48566 | 3.1729 8.0222 | 0.103 | 0.0009 |
| Our DFT code | r2scan+rvv10 | 500 | Sn4B4O2F16 | 13.437 | 26 | −38878.48815 | 3.0692 7.9403 | 0.023 | 0.0008 |
| Our DFT code | r2scan+rvv10 | 500 | Sn4B4O2F16 | 13.481 | 26 | −38878.48895 | 3.0271 7.9006 | −0.005 | 0.0025 |
| Our DFT code | r2scan+rvv10 | 500 | Sn4B4O2F16 | 13.484 | 26 | −38878.48903 | 3.0247 7.8972 | 0.002 | 0.0010 |
| Our DFT code | r2scan+rvv10 | 500 | Sn4B4O2F16 | 12.960 | 26 | −38878.67256 | 3.5597 8.3067 | −0.020 | 0.0014 |
| Our DFT code | r2scan+rvv10 | 500 | Sn4B4O2F16 | 12.946 | 26 | −38878.67262 | 3.5761 8.3167 | −0.005 | 0.0010 |
| Our DFT code | r2scan+rvv10 | 500 | Sn4B4O2F16 | 13.286 | 26 | −38878.54592 | 3.2233 8.0678 | −0.002 | 0.0018 |
| Our DFT code | r2scan+rvv10 | 500 | Sn4B4O2F16 | 13.279 | 26 | −38878.54596 | 3.2309 8.0734 | −0.003 | 0.0026 |
| Our DFT code | r2scan+rvv10 | 500 | Sn4B4O2F16 | 13.183 | 26 | −38878.57682 | 3.3291 8.1506 | −0.002 | 0.0008 |
